# The study of self-trapping for S1: Ba2AuF7

Its other runs
| Program | Run | Functional | Cutoff or basis | Atoms | k-mesh | Energy (eV) | Levels round the gap (eV) |
| --- | --- | --- | --- | --- | --- | --- | --- |
| VASP | supercell | pbesol | 300 eV | 80 | one point | −395.38713 | −0.238 −0.195 1.514 1.518 |
| VASP | supercell | r2scan+rvv10 | 420 eV | 80 | one point | −1222.36403 | −0.764 −0.730 1.306 1.308 |
| VASP | neutral supercell distorted for a carrier | pbesol | 300 eV | 80 | one point | −394.57360 | −0.213 −0.156 0.050 1.500 |
| VASP | neutral supercell distorted for a carrier | pbesol | 300 eV | 80 | one point | −394.79660 | −0.244 −0.140 0.131 1.513 |
| VASP | neutral supercell distorted for a carrier | r2scan+rvv10 | 420 eV | 80 | one point | −1221.58931 | −0.726 −0.588 −0.385 1.279 |
| VASP | neutral supercell distorted for a carrier | r2scan+rvv10 | 420 eV | 80 | one point | −1221.59480 | −0.727 −0.583 −0.380 1.268 |
| VASP | supercell | pbesol | 300 eV | 80 | one point | −395.38604 | −0.234 −0.194 1.510 1.515 |
| VASP | supercell | pbesol | 300 eV | 80 | one point | −395.38645 | −0.239 −0.199 1.512 1.518 |
| VASP | neutral supercell distorted for a carrier | pbesol | 300 eV | 80 | one point | −394.91383 | −0.198 −0.157 0.697 0.706 |
| VASP | neutral supercell distorted for a carrier | pbesol | 300 eV | 80 | one point | −394.91185 | −0.206 −0.149 0.692 0.694 |
| VASP | neutral supercell distorted for a carrier | pbesol | 300 eV | 80 | one point | −394.91311 | −0.198 −0.157 0.698 0.705 |
| VASP | neutral supercell distorted for a carrier | pbesol | 300 eV | 80 | one point | −394.91106 | −0.206 −0.149 0.689 0.692 |
| VASP | neutral supercell distorted for a carrier | pbesol | 300 eV | 80 | one point | −394.91351 | −0.196 −0.157 0.697 0.706 |
| VASP | neutral supercell distorted for a carrier | pbesol | 300 eV | 80 | one point | −394.94107 | −0.141 −0.104 0.639 0.652 |
| VASP | neutral supercell distorted for a carrier | pbesol | 300 eV | 80 | one point | −394.93453 | −0.193 −0.052 0.634 0.638 |
| VASP | neutral supercell distorted for a carrier | pbesol | 300 eV | 80 | one point | −394.94757 | −0.140 −0.102 0.652 0.664 |
| VASP | neutral supercell distorted for a carrier | r2scan+rvv10 | 420 eV | 80 | one point | −1221.80744 | −0.707 −0.549 0.272 0.278 |
